# Phonons of CaGeF6 in DFT: K2Ca2Ge3F18

Calculated with VASP (r²SCAN+rVV10) and phonopy.

## The displacements

| Run | Atom | Displacement (Å) | Energy above the undisplaced cell (meV) | Restoring force over displacement (eV/Å²) | Electronic steps |
| --- | --- | --- | --- | --- | --- |
| 1 | F 1 | −0.0100 0.0173 0.0000 | 1.38 | 8.393 | 11 |
| 2 | F 1 | 0.0100 0.0173 0.0000 | 0.94 | 6.960 | 15 |
| 3 | F 1 | 0.0000 0.0105 −0.0170 | 1.62 | 9.638 | 11 |
| 4 | Ca 49 | 0.0000 0.0105 −0.0170 | 1.58 | 9.501 | 12 |
| 5 | Ge 57 | 0.0000 0.0105 −0.0170 | 7.65 | 39.835 | 11 |
| 6 | F 1 | 0.0100 −0.0173 0.0000 | 1.24 | 8.266 | 15 |
| 7 | F 1 | −0.0100 −0.0173 0.0000 | 1.10 | 6.890 | 16 |
| 8 | F 1 | 0.0000 −0.0105 0.0170 | 1.48 | 9.564 | 11 |
| 9 | Ca 49 | 0.0000 −0.0105 0.0170 | 1.57 | 9.507 | 16 |
| 10 | Ge 57 | 0.0000 −0.0105 0.0170 | 7.61 | 39.817 | 5 |

## The run that the report quotes

```
DAV:   5    -0.548682820311E+03    0.20859E-03   -0.17090E-02  1024   0.749E-01    0.284E-01
DAV:   6    -0.548683411529E+03   -0.59122E-03   -0.66958E-03  1144   0.402E-01    0.326E-01
DAV:   7    -0.548683494513E+03   -0.82983E-04   -0.85318E-04  1064   0.140E-01    0.393E-01
DAV:   8    -0.548683487488E+03    0.70251E-05   -0.60045E-05   784   0.169E-01    0.303E-01
DAV:   9    -0.548683464671E+03    0.22817E-04   -0.20355E-04   936   0.286E-01    0.164E-01
DAV:  10    -0.548683468129E+03   -0.34581E-05   -0.49962E-05   968   0.126E-01    0.122E-01
DAV:  11    -0.548683469799E+03   -0.16700E-05   -0.16024E-05   752   0.282E-02
   1 F= -.54868347E+03 E0= -.54868347E+03  d E =-.201374E-14
```

```
  FREE ENERGIE OF THE ION-ELECTRON SYSTEM (eV)
  ---------------------------------------------------
  free  energy   TOTEN  =      -548.68346980 eV

  energy  without entropy=     -548.68346980  energy(sigma->0) =     -548.68346980
 POSITION                                       TOTAL-FORCE (eV/Angst)
 -----------------------------------------------------------------------------------
     -4.00564     13.18544     -8.17013        -0.087515      0.018111     -0.096799
      1.07322     13.18544     -8.17013         0.005531      0.005563      0.000299
     -1.46621      8.78701     -8.17013         0.013698     -0.000723      0.005428
     -1.46621     17.58386     -8.17013         0.007928     -0.004646      0.004413
     -1.46621     14.65158     -3.42223         0.016036      0.004610      0.015896
     -1.46621      5.85473     -3.42223         0.011051      0.003235      0.011759
      1.07322     10.25315     -3.42223         0.015032     -0.002033      0.013647
     -4.00564     10.25315     -3.42223         0.014475     -0.005181      0.018831
      3.26402     14.46997     -8.17013         0.000198     -0.009940      0.003571
     -1.81485     14.46997     -8.17013         0.074518      0.174344     -0.151096
      0.72458     18.86839     -8.17013        -0.005603     -0.013870      0.002041
      0.72458     10.07154     -8.17013        -0.003229     -0.013762      0.006104
      0.72458      7.13926     -3.42223        -0.006483     -0.009962      0.012677
      0.72458     15.93611     -3.42223        -0.003448     -0.010603      0.012203
     -1.81485     11.53769     -3.42223        -0.005395     -0.019287      0.022717
      3.26402     11.53769     -3.42223        -0.009484     -0.014360      0.015374
     -3.28106     14.46013     -6.07357         0.021712     -0.006998     -0.064171
      1.79780     14.46013     -6.07357         0.008567     -0.008825     -0.012825
     -0.74163     10.06170     -6.07357         0.013496     -0.021683     -0.016735
     -0.74163     18.85855     -6.07357         0.003106     -0.017539     -0.014355
     -0.74163     15.92627     -1.32567         0.009279     -0.004773     -0.002176
     -0.74163      7.12942     -1.32567         0.002836     -0.000887      0.001107
      1.79780     11.52784     -1.32567         0.007024     -0.009320     -0.006138
     -3.28106     11.52784     -1.32567         0.006674     -0.011554     -0.003093
     -3.26402     11.92058     -6.07357         0.069499      0.173619     -0.151345
      1.81485     11.92058     -6.07357         0.009134      0.013316     -0.014752
     -0.72458      7.52216     -6.07357         0.006130      0.010135     -0.012980
     -0.72458     16.31901     -6.07357         0.002399      0.007721     -0.014977
     -0.72458     13.38672     -1.32567         0.005146      0.012275     -0.005903
     -0.72458      4.58987     -1.32567         0.002067      0.012848     -0.005566
      1.81485      8.98830     -1.32567        -0.000868      0.008436     -0.002651
     -3.26402      8.98830     -1.32567         0.002683      0.002074      0.005796
      4.00564     13.20511     -6.07357        -0.018388      0.003003     -0.017018
     -1.07322     13.20511     -6.07357        -0.102646      0.017121     -0.109617
      1.46621     17.60354     -6.07357        -0.014473     -0.007395     -0.011707
      1.46621      8.80669     -6.07357        -0.011249     -0.003098     -0.012868
      1.46621      5.87441     -1.32567        -0.012562      0.000506     -0.005473
      1.46621     14.67126     -1.32567        -0.007746      0.002063     -0.001579
     -1.07322     10.27283     -1.32567        -0.007957     -0.007430      0.002416
      4.00564     10.27283     -1.32567        -0.008631     -0.004683     -0.003616
      3.28106     11.93042     -8.17013        -0.005860      0.010598      0.005266
     -1.79780     11.93042     -8.17013         0.006429      0.013306     -0.044733
      0.74163     16.32885     -8.17013        -0.010471      0.000233      0.002449
      0.74163      7.53200     -8.17013        -0.001151     -0.001566      0.001979
      0.74163      4.59972     -3.42223        -0.011340      0.017885      0.018893
      0.74163     13.39657     -3.42223        -0.004989      0.014173      0.015800
     -1.79780      8.99814     -3.42223        -0.006849      0.006466      0.013783
      3.28106      8.99814     -3.42223        -0.007288      0.009789      0.011898
      0.00000      0.00000      0.00000        -0.029783      0.016914     -0.021487
      0.00000      8.79685      0.00000         0.042560      0.007836     -0.027390
     -2.53943      4.39842      0.00000        -0.000864     -0.011936      0.001525
      2.53943      4.39842      0.00000        -0.000780      0.002185     -0.002599
      2.53943      7.33071     -4.74790        -0.000840     -0.012067      0.000963
     -2.53943      7.33071     -4.74790        -0.000771      0.002061     -0.002959
      0.00000     11.72913     -4.74790        -0.029476      0.016892     -0.021653
      0.00000      2.93228     -4.74790         0.042442      0.007567     -0.027387
     -2.53943     13.20578     -7.13886        -0.003639     -0.398683      0.690165
      2.53943     13.19527     -7.12185        -0.000138     -0.006403      0.023248
      0.00000      8.79685     -7.12185        -0.011495      0.018821      0.021754
      0.00000     17.59370     -7.12185         0.011785      0.023023      0.020103
      0.00000     14.66142     -2.37395        -0.009593     -0.009901     -0.022188
      0.00000      5.86457     -2.37395         0.010357     -0.015927     -0.020694
      2.53943     10.26299     -2.37395        -0.000026      0.006247     -0.015698
     -2.53943     10.26299     -2.37395        -0.000761      0.022062     -0.037876
 -----------------------------------------------------------------------------------
    total drift:                               -0.001439      0.004859      0.011082
```

## Frequencies at the wave vectors that the supercell holds, in THz

(0.000, 0.500, 0.500): 1.08 1.63 2.03 2.95 3.49 4.67 4.84 5.62 5.78 7.13 7.35 8.52 9.13 9.89 10.24 10.95 11.48 12.48 14.91 16.27 18.11 18.14 18.64 19.28

(0.500, 0.000, 0.500): 1.76 2.00 2.47 3.02 3.35 3.61 6.41 6.56 6.86 6.93 7.62 8.46 9.46 9.80 10.32 10.58 10.89 11.43 14.75 14.98 18.15 18.18 19.39 19.85

(0.000, 0.000, 0.500): 2.19 2.19 2.85 2.93 2.93 3.93 6.38 6.38 6.65 6.65 8.14 8.20 10.25 10.25 10.39 10.39 10.53 10.85 14.70 14.70 18.07 18.07 19.47 20.62

Further known sources of error: the electrons' incomplete convergence.
